# A pull to the peak of the stress for S721: Mg5V4SeS12

Its self-consistent runs, the preliminary ones and those for corrections included. Energies and band edges depend on the cutoff and k-points, and different programs and functionals share no zero. A gap that is reported also takes in k-points off these meshes
| Program | Functional | Cutoff (eV) | Cell | Å³/atom | k-points | Energy (eV) | Band edges on its mesh (eV) | Pressure (GPa) | Largest force (eV/Å) |
| --- | --- | --- | --- | --- | --- | --- | --- | --- | --- |
| Our DFT code | r2scan+rvv10 (spin) | 500 | Mg5V4Se1S12 | 18.738 | 14 | −37662.05037 |  | 0.098 | 0.3627 |
| Our DFT code | r2scan+rvv10 (spin) | 500 | Mg5V4Se1S12 | 18.830 | 51 | −37662.08965 |  | −0.001 | 0.0068 |
| Our DFT code | r2scan+rvv10 (spin) | 500 | Mg5V4Se1S12 | 18.830 | 52 | −37662.08977 |  | −0.003 | 0.0094 |
| Our DFT code | r2scan+rvv10 (spin) | 500 | Mg5V4Se1S12 | 18.830 | 123 | −37662.08957 |  | −0.001 | 0.0079 |
| Our DFT code | r2scan+rvv10 (spin) | 500 | Mg5V4Se1S12 | 18.912 | 51 | −37662.07498 |  | −0.291 | 0.0014 |
| Our DFT code | r2scan+rvv10 (spin) | 500 | Mg5V4Se1S12 | 19.102 | 51 | −37662.06350 |  | −0.874 | 0.0024 |
| Our DFT code | r2scan+rvv10 (spin) | 500 | Mg5V4Se1S12 | 19.102 | 51 | −37662.06312 |  | −0.892 | 0.0016 |
| Our DFT code | r2scan+rvv10 (spin) | 500 | Mg5V4Se1S12 | 18.911 | 51 | −37662.06770 |  | −0.341 | 0.0017 |
| Our DFT code | r2scan+rvv10 (spin) | 500 | Mg5V4Se1S12 | 18.911 | 51 | −37662.06803 |  | −0.286 | 0.0018 |
| Our DFT code | r2scan+rvv10 (spin) | 500 | Mg5V4Se1S12 | 18.911 | 51 | −37662.06858 |  | −0.295 | 0.0010 |
| Our DFT code | r2scan+rvv10 (spin) | 500 | Mg5V4Se1S12 | 18.937 | 51 | −37662.07537 |  | −0.360 | 0.0013 |
| Our DFT code | r2scan+rvv10 (spin) | 500 | Mg5V4Se1S12 | 19.247 | 51 | −37661.87259 |  | −1.359 | 0.0014 |
| Our DFT code | r2scan+rvv10 (spin) | 500 | Mg5V4Se1S12 | 19.252 | 51 | −37661.87316 |  | −1.374 | 0.0003 |
| Our DFT code | r2scan+rvv10 (spin) | 500 | Mg5V4Se1S12 | 19.651 | 51 | −37661.29475 |  | −2.434 | 0.0070 |
| Our DFT code | r2scan+rvv10 (spin) | 500 | Mg5V4Se1S12 | 19.632 | 51 | −37661.29512 |  | −2.363 | 0.0064 |
| Our DFT code | r2scan+rvv10 (spin) | 500 | Mg5V4Se1S12 | 19.988 | 51 | −37660.46760 |  | −3.089 | 0.0073 |
| Our DFT code | r2scan+rvv10 (spin) | 500 | Mg5V4Se1S12 | 20.023 | 51 | −37660.46898 |  | −3.155 | 0.0072 |
| Our DFT code | r2scan+rvv10 (spin) | 500 | Mg5V4Se1S12 | 20.073 | 51 | −37660.47100 |  | −3.225 | 0.0086 |
| Our DFT code | r2scan+rvv10 (spin) | 500 | Mg5V4Se1S12 | 20.114 | 51 | −37660.47406 |  | −3.266 | 0.0046 |
| Our DFT code | r2scan+rvv10 (spin) | 500 | Mg5V4Se1S12 | 20.086 | 51 | −37660.47591 |  | −3.205 | 0.0053 |
| Our DFT code | r2scan+rvv10 (spin) | 500 | Mg5V4Se1S12 | 20.046 | 51 | −37660.47851 |  | −3.105 | 0.0076 |
| Our DFT code | r2scan+rvv10 (spin) | 500 | Mg5V4Se1S12 | 20.023 | 51 | −37660.47807 |  | −3.072 | 0.0093 |
| Our DFT code | r2scan+rvv10 (spin) | 500 | Mg5V4Se1S12 | 20.384 | 51 | −37659.63159 |  | −3.304 | 0.0066 |
| Our DFT code | r2scan+rvv10 (spin) | 500 | Mg5V4Se1S12 | 20.256 | 51 | −37659.81560 |  | −2.687 | 0.0087 |
| Our DFT code | r2scan+rvv10 (spin) | 500 | Mg5V4Se1S12 | 20.010 | 51 | −37659.93807 | 6.5166 6.9150 | −1.843 | 0.0101 |
| Our DFT code | r2scan+rvv10 (spin) | 500 | Mg5V4Se1S12 | 20.051 | 51 | −37660.01862 |  | −1.819 | 0.0117 |
| Our DFT code | r2scan+rvv10 (spin) | 500 | Mg5V4Se1S12 | 20.243 | 51 | −37660.03345 |  | −2.347 | 0.0049 |
| Our DFT code | r2scan+rvv10 (spin) | 500 | Mg5V4Se1S12 | 20.228 | 51 | −37660.03243 |  | −2.295 | 0.0091 |
| Our DFT code | r2scan+rvv10 (spin) | 500 | Mg5V4Se1S12 | 19.832 | 51 | −37660.91156 |  | −2.754 | 0.0091 |
| Our DFT code | r2scan+rvv10 (spin) | 500 | Mg5V4Se1S12 | 20.208 | 51 | −37660.07210 |  | −3.453 | 0.0032 |
| Our DFT code | r2scan+rvv10 (spin) | 500 | Mg5V4Se1S12 | 19.999 | 51 | −37660.09417 |  | −3.026 | 0.0116 |
| Our DFT code | r2scan+rvv10 (spin) | 500 | Mg5V4Se1S12 | 19.864 | 51 | −37660.10247 |  | −2.818 | 0.0085 |
| Our DFT code | r2scan+rvv10 (spin) | 500 | Mg5V4Se1S12 | 19.866 | 51 | −37660.15637 | 6.6183 7.0968 | −1.870 | 0.0073 |
| Our DFT code | r2scan+rvv10 (spin) | 500 | Mg5V4Se1S12 | 19.789 | 51 | −37660.22294 | 6.6650 7.1565 | −1.522 | 0.0061 |
| Our DFT code | r2scan+rvv10 (spin) | 500 | Mg5V4Se1S12 | 20.058 | 51 | −37660.26125 | 6.5154 6.9929 | −1.946 | 0.0108 |
| Our DFT code | r2scan+rvv10 (spin) | 500 | Mg5V4Se1S12 | 20.087 | 51 | −37660.26446 | 6.4906 6.9579 | −2.036 | 0.0109 |
| Our DFT code | r2scan+rvv10 (spin) | 500 | Mg5V4Se1S12 | 20.067 | 51 | −37660.26577 | 6.4993 6.9565 | −1.992 | 0.0095 |
| Our DFT code | r2scan+rvv10 (spin) | 500 | Mg5V4Se1S12 | 19.928 | 51 | −37660.70060 |  | −2.915 | 0.0058 |
| Our DFT code | r2scan+rvv10 (spin) | 500 | Mg5V4Se1S12 | 20.116 | 51 | −37660.28836 |  | −3.410 | 0.0049 |
| Our DFT code | r2scan+rvv10 (spin) | 500 | Mg5V4Se1S12 | 19.865 | 51 | −37660.31253 |  | −2.890 | 0.0109 |
| Our DFT code | r2scan+rvv10 (spin) | 500 | Mg5V4Se1S12 | 19.753 | 51 | −37660.40570 |  | −2.307 | 0.0057 |
| Our DFT code | r2scan+rvv10 (spin) | 500 | Mg5V4Se1S12 | 19.360 | 51 | −37660.43675 |  | −1.266 | 0.0089 |
| Our DFT code | r2scan+rvv10 (spin) | 500 | Mg5V4Se1S12 | 19.688 | 51 | −37660.51573 |  | −1.965 | 0.0111 |
| Our DFT code | r2scan+rvv10 (spin) | 500 | Mg5V4Se1S12 | 19.804 | 51 | −37660.52554 |  | −2.196 | 0.0084 |
| Our DFT code | r2scan+rvv10 (spin) | 500 | Mg5V4Se1S12 | 19.840 | 51 | −37660.52953 |  | −2.226 | 0.0120 |
